# Searches of neighbouring compositions: MoXeO3

DFT here is VASP in r²SCAN+rVV10. “The potential” is a learned interatomic potential.

MoO3, as DFT relaxed it:
Pnma; a 13.778, b 3.680, c 3.900, α 90.0, β 90.0, γ 90.0
Mo 4c 0.605 0.750 0.076
O 4c 0.566 0.250 0.999
O 4c 0.588 0.750 0.520
O 4c 0.726 0.750 0.035
Mo has 5 O at 1.67–2.18 Å, not counting any longer bonds.

The relaxation of MoO3 on the coarser k-mesh, printed by the script:
step   energy/eV  volume/Å³  force/(eV/Å)  pressure/GPa  cycles
   1  -208.94845    199.813        0.4733         0.548       9
   2  -208.94685    195.825        0.4679          1.43      11
   3  -208.99205    197.606        0.0861         0.058      12
   4  -208.99408    197.651        0.0256        -0.022      12
   5  -208.99418    197.727         0.004         0.019      12

VASP's OSZICAR for MoO3, on the final 6×6×2 k-mesh:
       N       E                     dE             d eps       ncg     rms          rms(c)
DAV:   1    -0.209910618988E+03   -0.20991E+03   -0.37066E+00  8922   0.176E+01    0.606E+00
DAV:   2    -0.209380771201E+03    0.52985E+00   -0.23560E+00  9240   0.228E+01    0.523E+00
DAV:   3    -0.208995738084E+03    0.38503E+00   -0.35301E-01  8792   0.917E+00    0.971E-01
DAV:   4    -0.208999664025E+03   -0.39259E-02   -0.90583E-02  8192   0.208E+00    0.534E-01
DAV:   5    -0.209000326841E+03   -0.66282E-03   -0.10310E-02  8704   0.848E-01    0.235E-01
DAV:   6    -0.209000103995E+03    0.22285E-03   -0.96572E-04  8098   0.371E-01    0.766E-02
DAV:   7    -0.209000105256E+03   -0.12608E-05   -0.46723E-04  8584   0.178E-01    0.298E-02
DAV:   8    -0.209000105080E+03    0.17560E-06   -0.25704E-05  6682   0.650E-02
   1 F= -.20900011E+03 E0= -.20900011E+03  d E =-.278444E-52

Mo3XeO9, as DFT relaxed it:
Pmn21; a 12.675, b 4.036, c 7.299, α 90.0, β 90.0, γ 90.0
Mo 4b 0.736 0.419 0.647
Mo 2a 0.000 0.585 0.853
Xe 2a 0.000 0.032 0.381
O 2a 0.000 0.009 0.871
O 4b 0.109 0.508 0.702
O 4b 0.105 0.511 0.060
O 4b 0.714 0.493 0.888
O 4b 0.254 0.996 0.638
Mo has 5 O at 1.71–2.04 Å, not counting any longer bonds.

The relaxation of Mo3XeO9 on the coarser k-mesh, printed by the script:
step   energy/eV  volume/Å³  force/(eV/Å)  pressure/GPa  cycles
   1  -360.45829    371.965         0.265         1.022       9
   2  -360.48725    374.049        0.0409        -0.136      11
   3   -360.4904    374.217        0.0132         0.006      11
   4  -360.63206    374.217        0.1777        -0.082       9
   5  -360.64544    373.396        0.0228        -0.033      10

VASP's OSZICAR for Mo3XeO9, on the final 6×3×2 k-mesh:
       N       E                     dE             d eps       ncg     rms          rms(c)
DAV:   1    -0.361737048675E+03   -0.36174E+03   -0.60318E+00  6720   0.171E+01    0.698E+00
DAV:   2    -0.360910435140E+03    0.82661E+00   -0.28897E+00  7296   0.173E+01    0.444E+00
DAV:   3    -0.360640953663E+03    0.26948E+00   -0.41696E-01  6856   0.616E+00    0.888E-01
DAV:   4    -0.360645431883E+03   -0.44782E-02   -0.87558E-02  6592   0.127E+00    0.294E-01
DAV:   5    -0.360645526848E+03   -0.94966E-04   -0.27882E-03  6968   0.372E-01    0.149E-01
DAV:   6    -0.360645466064E+03    0.60784E-04   -0.54332E-04  6448   0.170E-01    0.452E-02
DAV:   7    -0.360645448016E+03    0.18048E-04   -0.11214E-04  6056   0.845E-02    0.244E-02
DAV:   8    -0.360645446901E+03    0.11148E-05   -0.10442E-05  3056   0.257E-02
   1 F= -.36064545E+03 E0= -.36064545E+03  d E =-.125316E-20

Mo4XeO12, as DFT relaxed it:
P21; a 7.347, b 3.903, c 18.566, α 90.0, β 95.7, γ 90.0
Mo 2a 0.652 0.949 0.608
Mo 2a 0.941 0.102 0.765
Mo 2a 0.152 0.949 0.608
Mo 2a 0.442 0.102 0.765
Xe 2a 0.244 0.562 0.977
O 2a 0.630 0.993 0.518
O 2a 0.957 0.059 0.855
O 2a 0.530 0.559 0.145
O 2a 0.684 0.025 0.735
O 2a 0.409 0.027 0.637
O 2a 0.655 0.506 0.620
O 2a 0.938 0.547 0.754
O 2a 0.129 0.991 0.518
O 2a 0.184 0.025 0.737
O 2a 0.910 0.027 0.637
O 2a 0.155 0.506 0.621
O 2a 0.438 0.547 0.754
Mo has 5 O at 1.67–2.18 Å, not counting any longer bonds.

The relaxation of Mo4XeO12 on the coarser k-mesh, printed by the script:
step   energy/eV  volume/Å³  force/(eV/Å)  pressure/GPa  cycles
   1  -464.11723    536.034        0.6065         0.455       8
   2  -464.11794    527.418        0.6147         0.945      11
   3   -464.2208    529.531        0.2145         0.195      11
   4  -464.24162    530.734        0.0265         0.069      11
   5  -464.35967    530.734         0.135         0.023       9
   6  -464.35461    538.918        0.1553         -0.36      12
   7  -464.37892    531.554        0.0228         0.039      11
   8  -464.37935    529.802        0.0098         0.063      12

VASP's OSZICAR for Mo4XeO12, on the final 6×3×2 k-mesh:
       N       E                     dE             d eps       ncg     rms          rms(c)
DAV:   1    -0.464723520001E+03   -0.46472E+03   -0.62360E+00  8224   0.159E+01    0.388E+00
DAV:   2    -0.464460204852E+03    0.26332E+00   -0.10533E+00  8640   0.106E+01    0.301E+00
DAV:   3    -0.464378641532E+03    0.81563E-01   -0.15469E-01  8840   0.367E+00    0.101E+00
DAV:   4    -0.464378979776E+03   -0.33824E-03   -0.30100E-02  8520   0.124E+00    0.584E-01
DAV:   5    -0.464379349658E+03   -0.36988E-03   -0.88804E-03  8864   0.687E-01    0.153E-01
DAV:   6    -0.464379366899E+03   -0.17241E-04   -0.13641E-03  8480   0.266E-01    0.688E-02
DAV:   7    -0.464379357920E+03    0.89783E-05   -0.29051E-04  8472   0.112E-01    0.391E-02
DAV:   8    -0.464379355177E+03    0.27433E-05   -0.25230E-05  4976   0.560E-02
   1 F= -.46437936E+03 E0= -.46437936E+03  d E =-.112144E-48

Mo6XeO18, as DFT relaxed it:
P1; a 7.282, b 7.949, c 8.286, α 61.6, β 64.2, γ 89.7
Mo 0.971 0.946 0.531
Mo 0.504 0.055 0.464
Mo 0.974 0.443 0.530
Mo 0.506 0.557 0.466
Mo 0.038 0.791 0.998
Mo 0.038 0.288 0.998
Xe 0.504 0.507 0.998
O 0.972 0.738 0.514
O 0.930 0.350 0.791
O 0.933 0.853 0.790
O 0.286 0.018 0.427
O 0.283 0.555 0.427
O 0.297 0.361 0.781
O 0.298 0.867 0.782
O 0.018 0.244 0.501
O 0.488 0.262 0.481
O 0.518 0.755 0.497
O 0.720 0.654 0.205
O 0.722 0.149 0.206
O 0.714 0.980 0.570
O 0.013 0.005 0.000
O 0.014 0.503 0.999
O 0.712 0.443 0.570
O 0.076 0.643 0.219
O 0.078 0.140 0.218
Mo has 5 O at 1.72–2.07 Å, not counting any longer bonds.

The relaxation of Mo6XeO18 on the coarser k-mesh, printed by the script:
step   energy/eV  volume/Å³  force/(eV/Å)  pressure/GPa  cycles
   1  -337.01204    366.906        0.4287         0.842      11
   2  -336.97992    374.286        0.4157        -0.927      13
   3  -337.04454    366.818        0.0648        -0.144      14
   4  -337.04553    367.359        0.0281        -0.019      12

VASP's OSZICAR for Mo6XeO18, on the final 4×4×4 k-mesh:
       N       E                     dE             d eps       ncg     rms          rms(c)
DAV:   1    -0.337672151578E+03   -0.33767E+03   -0.51827E+00 12756   0.163E+01    0.500E+00
DAV:   2    -0.337224690077E+03    0.44746E+00   -0.17309E+00 15304   0.127E+01    0.323E+00
DAV:   3    -0.337096381687E+03    0.12831E+00   -0.26486E-01 14598   0.465E+00    0.753E-01
DAV:   4    -0.337098771077E+03   -0.23894E-02   -0.45655E-02 14352   0.993E-01    0.260E-01
DAV:   5    -0.337098899691E+03   -0.12861E-03   -0.19692E-03 15022   0.335E-01    0.109E-01
DAV:   6    -0.337098983189E+03   -0.83498E-04   -0.37224E-04 14040   0.140E-01    0.369E-02
DAV:   7    -0.337098986422E+03   -0.32322E-05   -0.51179E-05 12876   0.757E-02
   1 F= -.33709899E+03 E0= -.33709899E+03  d E =-.360721E-55

O, as DFT relaxed it:
C2/m; a 5.628, b 3.272, c 4.215, α 90.0, β 121.6, γ 90.0
O 4i 0.521 0.500 0.156
O–O contacts of 1.21 Å.

The relaxation of O on the coarser k-mesh, printed by the script:
step  energy/eV  volume/Å³  force/(eV/Å)  pressure/GPa  cycles
   1    -11.602     37.096        1.6861          -3.3      19
   2   -11.6032     36.359        1.6812        -3.323      12
   3   -11.6108     32.084        1.4125         -2.62      13
   4  -11.61164     31.813        1.3278         3.004      12
   5  -11.62405     36.474        0.3525        -0.935      14
   6  -11.62739     34.811        0.1658        -0.515      12
   7  -11.62689     31.366        0.0635          0.44      13
   8  -11.63092     33.064        0.2554        -0.515      13
   9  -11.63252     32.194          0.31        -0.506      11
  10  -11.63317      32.34        0.2846         0.635      12
  11  -11.63546     32.888        0.1295        -0.302      12
  12  -11.63578     32.996         0.105        -0.259      11
  13  -11.63597     33.188        0.0412        -0.012      12
  14  -11.63599     33.132        0.0677        -0.212      12
  15  -11.63602     33.067        0.0034        -0.077      12

VASP's OSZICAR for O, on the final 13×12×9 k-mesh:
       N       E                     dE             d eps       ncg     rms          rms(c)
DAV:   1     0.924375863719E+02    0.92438E+02   -0.62604E+03 53468   0.766E+02
DAV:   2    -0.906660554655E+01   -0.10150E+03   -0.86607E+02 66448   0.290E+02
DAV:   3    -0.157668551787E+02   -0.67002E+01   -0.65995E+01 77008   0.691E+01
DAV:   4    -0.158820918928E+02   -0.11524E+00   -0.11513E+00 69795   0.116E+01
DAV:   5    -0.158847923433E+02   -0.27005E-02   -0.27000E-02 74708   0.195E+00
DAV:   6    -0.158848737727E+02   -0.81429E-04   -0.81420E-04 71703   0.354E-01    0.607E+00
DAV:   7    -0.115517134293E+02    0.43332E+01   -0.76152E-01 62235   0.124E+01    0.411E+00
DAV:   8    -0.116418191691E+02   -0.90106E-01   -0.29693E-01 72888   0.553E+00    0.193E+00
DAV:   9    -0.116138672033E+02    0.27952E-01   -0.87766E-02 82500   0.281E+00    0.983E-01
DAV:  10    -0.116348088919E+02   -0.20942E-01   -0.29328E-02 63384   0.196E+00    0.320E-01
DAV:  11    -0.116356512705E+02   -0.84238E-03   -0.21235E-03 70114   0.524E-01    0.127E-01
DAV:  12    -0.116357507495E+02   -0.99479E-04   -0.32635E-04 62334   0.227E-01    0.687E-02
DAV:  13    -0.116358715264E+02   -0.12078E-03   -0.10600E-04 60805   0.107E-01    0.123E-02
DAV:  14    -0.116358759676E+02   -0.44412E-05   -0.63768E-06 76545   0.201E-02    0.783E-03
DAV:  15    -0.116358776485E+02   -0.16809E-05   -0.58873E-06 62097   0.245E-02    0.395E-03
DAV:  16    -0.116358775743E+02    0.74216E-07   -0.82426E-07 63189   0.829E-03
   1 F= -.11635878E+02 E0= -.11635878E+02  d E =-.120708E-17  mag=     2.0000

The lowest states of the two searches for Mo2XeO6, in the potential:
group  atoms  Å³/atom  meV/atom
Cc        18    15.49       0.0
Cc        18    15.49       0.0
P-1       18    18.67       2.6
P-1       36    18.67       2.6
P1        27    18.71       4.2
C2/m       9    17.57       4.9
C2/m       9    17.57       4.9
P-1       18    17.75       5.0
P-1       18    17.86       5.0
P1        18    18.66       5.6
R3        18    15.60       5.6
P1        27    17.59       7.0

The lowest of them:
Cc; a 10.309, b 10.392, c 7.287, α 90.0, β 134.4, γ 90.0
Mo 4a 0.502 0.532 0.513
Mo 4a 0.727 0.755 0.437
Xe 4a 0.500 0.878 0.746
O 4a 0.823 0.871 0.759
O 4a 0.184 0.874 0.746
O 4a 0.823 0.875 0.389
O 4a 0.184 0.872 0.117
O 4a 0.503 0.556 0.755
O 4a 0.503 0.192 0.749
Mo has 6 O at 1.75–2.16 Å; Xe has 18 O at 3.26–3.80 Å.

The lowest states of the two searches for Mo3XeO9, in the potential:
group  atoms  Å³/atom  meV/atom
Pmn21     26    14.31       0.0
Cm        13    14.31       0.3
Cm        13    14.31       0.3
Cmc21     26    14.27       0.5
Cmc21     26    14.27       0.5
P1        26    14.32       1.6
P1        26    14.32       1.6
P63cm     26    14.29       2.3
P63cm     26    14.29       2.3
Pc        26    14.33       3.1
Pc        26    14.33       3.1
Cm        26    14.34       3.2

The lowest of them:
Pmn21; a 12.730, b 3.985, c 7.333, α 90.0, β 90.0, γ 90.0
Mo 4b 0.733 0.424 0.649
Mo 2a 0.000 0.582 0.848
Xe 2a 0.000 0.031 0.382
O 2a 0.000 0.011 0.873
O 4b 0.108 0.509 0.701
O 4b 0.105 0.510 0.061
O 4b 0.714 0.494 0.886
O 4b 0.254 0.995 0.637
Mo has 5 O at 1.72–2.08 Å, not counting any longer bonds.

The lowest states of the two searches for Mo4XeO12, in the potential:
group  atoms  Å³/atom  meV/atom
P21       34    15.77       0.0
P21       34    15.77       0.0
Cm        51    15.78       0.8
Imm2      17    15.17       1.1
Imm2      17    15.18       1.1
Cm        51    15.44       1.5
P1        34    15.79       1.5
P1        34    15.78       1.5
P1        34    16.23       2.6
Cm        34    16.22       3.5
Pm        17    15.71       4.3
Cm        17    15.19       5.6

The lowest of them:
P21; a 7.369, b 3.952, c 18.498, α 90.0, β 95.7, γ 90.0
Mo 2a 0.653 0.939 0.611
Mo 2a 0.940 0.113 0.763
Mo 2a 0.153 0.939 0.611
Mo 2a 0.441 0.113 0.763
Xe 2a 0.245 0.561 0.979
O 2a 0.630 0.991 0.521
O 2a 0.959 0.061 0.853
O 2a 0.533 0.560 0.147
O 2a 0.684 0.027 0.734
O 2a 0.410 0.025 0.639
O 2a 0.655 0.504 0.621
O 2a 0.938 0.549 0.753
O 2a 0.130 0.990 0.521
O 2a 0.184 0.027 0.736
O 2a 0.910 0.025 0.639
O 2a 0.155 0.504 0.621
O 2a 0.438 0.549 0.753
Mo has 4 O at 1.67–1.95 Å.

The lowest states of the two searches for Mo6XeO18, in the potential:
group  atoms  Å³/atom  meV/atom
P1        25    14.68       0.0
P1        25    14.68       0.0
Cm        25    14.64       0.3
P1        25    14.64       0.3
P1        50    14.72       0.7
Pm        50    14.64       0.8
P1        50    14.67       1.0
Pm        50    14.68       1.2
P21       50    14.69       1.4
P31m      25    14.70       1.7
P31m      25    14.70       1.7
Pm        50    14.69       2.2

The lowest of them:
P1; a 7.308, b 7.896, c 8.289, α 61.9, β 64.0, γ 89.7
Mo 0.967 0.946 0.534
Mo 0.504 0.055 0.460
Mo 0.970 0.443 0.533
Mo 0.506 0.558 0.462
Mo 0.042 0.790 0.998
Mo 0.042 0.287 0.998
Xe 0.504 0.507 0.998
O 0.976 0.739 0.514
O 0.930 0.350 0.790
O 0.932 0.854 0.789
O 0.287 0.023 0.424
O 0.285 0.554 0.426
O 0.297 0.359 0.782
O 0.298 0.865 0.783
O 0.015 0.244 0.501
O 0.490 0.262 0.482
O 0.515 0.755 0.497
O 0.720 0.653 0.206
O 0.721 0.148 0.206
O 0.714 0.977 0.572
O 0.012 0.005 0.000
O 0.014 0.503 0.999
O 0.712 0.445 0.571
O 0.078 0.644 0.217
O 0.079 0.141 0.217
Mo has 5 O at 1.72–2.10 Å, not counting any longer bonds.

The lowest states of the two searches for Mo3Xe2O9, in the potential:
group  atoms  Å³/atom  meV/atom
P1        56    20.22       0.0
P-1       28    20.27       0.6
P1        28    20.22       5.1
P1        28    19.37       6.7
P1        56    20.82       9.4
P1        56    20.48       9.6
P1        28    19.35      10.2
P1        28    19.49      10.8
P-1       28    19.27      11.0
P1        28    19.28      11.1
P-1       28    19.34      11.4
P1        28    19.36      11.5

The lowest of them:
P1; a 7.253, b 7.848, c 20.381, α 97.4, β 100.1, γ 90.0
Mo 0.693 0.693 0.972
Mo 0.469 0.294 0.528
Mo 0.468 0.793 0.528
Mo 0.693 0.193 0.972
Mo 0.515 0.325 0.117
Mo 0.515 0.825 0.117
Mo 0.193 0.692 0.972
Mo 0.968 0.294 0.530
Mo 0.967 0.793 0.530
Mo 0.194 0.192 0.972
Mo 0.015 0.325 0.117
Mo 0.014 0.825 0.117
Xe 0.843 0.395 0.771
Xe 0.842 0.895 0.772
Xe 0.374 0.316 0.348
Xe 0.375 0.816 0.348
Xe 0.324 0.626 0.732
Xe 0.322 0.125 0.730
Xe 0.867 0.586 0.332
Xe 0.868 0.088 0.336
O 0.698 0.976 0.982
O 0.698 0.476 0.982
O 0.460 0.068 0.513
O 0.957 0.746 0.000
O 0.557 0.327 0.201
O 0.510 0.041 0.107
O 0.460 0.568 0.512
O 0.515 0.335 0.611
O 0.515 0.833 0.612
O 0.646 0.188 0.889
O 0.648 0.688 0.889
O 0.510 0.541 0.108
O 0.558 0.829 0.201
O 0.957 0.246 0.999
O 0.204 0.324 0.503
O 0.251 0.772 0.090
O 0.251 0.272 0.090
O 0.204 0.825 0.504
O 0.198 0.976 0.982
O 0.198 0.476 0.982
O 0.962 0.069 0.518
O 0.457 0.746 0.001
O 0.054 0.328 0.201
O 0.009 0.041 0.107
O 0.960 0.568 0.514
O 0.005 0.342 0.614
O 0.003 0.832 0.614
O 0.157 0.188 0.889
O 0.155 0.687 0.889
O 0.010 0.541 0.108
O 0.053 0.831 0.201
O 0.457 0.246 0.001
O 0.706 0.323 0.501
O 0.751 0.772 0.089
O 0.751 0.272 0.089
O 0.706 0.824 0.501
Mo has 4 O at 1.67–1.93 Å.

The lowest states of the two searches for MoXe2O3, in the potential:
group  atoms  Å³/atom  meV/atom
P-1       24    29.04       0.0
Cc        24    29.02       0.0
P1        24    29.08       0.2
P1        24    29.07       0.2
P1        24    29.17       0.2
P-1       24    28.96       0.4
P1        24    28.96       0.4
P1        24    28.85       0.5
P-1       24    29.05       0.5
P1        24    28.94       0.5
C2/c      24    28.88       0.7
P1        24    29.41       1.9

The lowest of them:
P-1; a 4.740, b 11.801, c 13.712, α 67.4, β 81.6, γ 81.2
Mo 2i 0.589 0.339 0.055
Mo 2i 0.996 0.524 0.865
Xe 2i 0.433 0.232 0.442
Xe 2i 0.737 0.872 0.123
Xe 2i 0.922 0.982 0.688
Xe 2i 0.226 0.622 0.368
O 2i 0.327 0.377 0.175
O 2i 0.134 0.684 0.861
O 2i 0.818 0.486 0.245
O 2i 0.503 0.801 0.922
O 2i 0.827 0.374 0.926
O 2i 0.274 0.460 0.977
Mo has 5 O at 1.67–2.07 Å, not counting any longer bonds.

The lowest states of the two searches for MoXeO4, in the potential:
group  atoms  Å³/atom  meV/atom
P1        48    22.07       0.0
P1        48    22.71       0.3
P1        48    22.80       0.7
P1        48    23.18       1.4
P1        48    23.11       1.6
P1        48    22.94       1.7
P-1       24    22.25      36.1
P-1       24    22.54      36.8
P1        24    22.53      37.6
P1        48    22.47      41.5
P1        24    24.07      42.2
P1        24    21.58      43.4

The lowest of them:
P1; a 7.369, b 7.908, c 18.268, α 86.4, β 85.5, γ 89.9
Mo 0.702 0.440 0.045
Mo 0.982 0.049 0.890
Mo 0.203 0.440 0.045
Mo 0.982 0.549 0.890
Mo 0.202 0.940 0.044
Mo 0.482 0.549 0.890
Mo 0.703 0.940 0.044
Mo 0.482 0.049 0.890
Xe 0.527 0.118 0.495
Xe 0.557 0.615 0.475
Xe 0.273 0.786 0.671
Xe 0.905 0.683 0.269
Xe 0.031 0.885 0.476
Xe 0.401 0.935 0.296
Xe 0.773 0.323 0.667
Xe 0.898 0.186 0.277
O 0.189 0.450 0.137
O 0.266 0.303 0.726
O 0.262 0.263 0.663
O 0.998 0.536 0.799
O 0.726 0.502 0.919
O 0.958 0.487 0.017
O 0.704 0.224 0.034
O 0.681 0.451 0.136
O 0.204 0.224 0.034
O 0.094 0.402 0.503
O 0.006 0.372 0.452
O 0.501 0.535 0.799
O 0.226 0.502 0.919
O 0.958 0.987 0.015
O 0.980 0.265 0.900
O 0.980 0.765 0.900
O 0.688 0.955 0.136
O 0.766 0.795 0.718
O 0.769 0.845 0.654
O 0.501 0.037 0.799
O 0.227 0.001 0.918
O 0.458 0.986 0.016
O 0.204 0.723 0.035
O 0.181 0.955 0.135
O 0.705 0.724 0.035
O 0.438 0.441 0.280
O 0.313 0.424 0.326
O 0.999 0.036 0.799
O 0.727 0.002 0.919
O 0.458 0.488 0.016
O 0.481 0.765 0.900
O 0.480 0.265 0.900
Mo has 4 O at 1.67–1.95 Å; O–O contacts of 1.21 Å.

The lowest states of the two searches for MoO3, in the potential:
group    atoms  Å³/atom  meV/atom
Pnma        16    12.49       0.0
Pnma        16    12.49       0.0
P21/m        8    12.48       0.4
P21/m        8    12.48       0.4
Pm          32    12.51       2.3
I23         16    13.02       2.3
I23         16    13.03       2.3
P21/c       16    12.87       2.8
P21/c       16    12.88       2.8
P212121     16    12.94       2.9
P212121     16    12.94       2.9
C2/c        16    12.55       3.8

The lowest of them:
Pnma; a 13.706, b 3.690, c 3.951, α 90.0, β 90.0, γ 90.0
Mo 4c 0.602 0.750 0.087
O 4c 0.564 0.250 0.001
O 4c 0.588 0.750 0.522
O 4c 0.723 0.750 0.035
Mo has 4 O at 1.67–1.95 Å.
